# A search for the first reaction for SmEu: Yb8Sm4Eu15

Its self-consistent runs, the preliminary ones and those for corrections included. Energies and band edges depend on the program, functional, cutoff and k-points. VASP's pressures are less well converged than its energies
| Program | Functional | Cutoff (eV) | Cell | Å³/atom | k-points | Energy (eV) | Pressure (GPa) | Largest force (eV/Å) |
| --- | --- | --- | --- | --- | --- | --- | --- | --- |
| VASP | r2scan+rvv10 (spin, Sm 4f in the core) | 500 | Eu1Sm2 | 35.666 | 12 | −97.89092 |  | 0.0086 |
| VASP | r2scan+rvv10 (spin, Sm 4f in the core) | 600 | Eu1Sm2 | 35.166 | 12 | −97.91756 | −0.096 | 0.0012 |
| VASP | r2scan+rvv10 (spin, Sm 4f in the core) | 500 | Eu2Sm4 | 35.166 | 36 | −195.36555 |  | 0.0123 |
| VASP | r2scan+rvv10 (spin, Sm 4f in the core) | 500 | Eu1Sm2 | 35.166 | 38 | −97.89940 |  | 0.0725 |
| VASP | r2scan+rvv10 (spin, Sm 4f in the core) | 500 | Eu1Sm2 | 35.166 | 30 | −97.90371 |  | 0.1031 |
| VASP | r2scan+rvv10 (spin, Sm 4f in the core) | 500 | Eu2Sm4 | 35.166 | 26 | −195.54444 |  | 0.0842 |
| VASP | r2scan+rvv10 (spin, Sm 4f in the core) | 500 | Eu2Sm4 | 35.166 | 46 | −195.60677 |  | 0.0940 |
| VASP | r2scan+rvv10 (spin, Sm 4f in the core) | 600 | Eu1Sm2 | 35.166 | 108 | −97.91131 | 0.012 | 0.0948 |
| VASP | r2scan+rvv10 (spin, Sm 4f in the core) | 500 | Eu1Sm5 | 35.014 | 8 | −186.23915 |  | 0.0326 |
| VASP | r2scan+rvv10 (spin, Sm 4f in the core) | 600 | Eu1Sm5 | 34.356 | 12 | −186.34130 | −0.018 | 0.0014 |
| VASP | r2scan+rvv10 (spin, Sm 4f in the core) | 500 | Eu1Sm5 | 34.356 | 33 | −186.24967 |  | 0.0476 |
| VASP | r2scan+rvv10 (spin, Sm 4f in the core) | 500 | Eu1Sm5 | 34.356 | 33 | −186.24968 |  | 0.0484 |
| VASP | r2scan+rvv10 (spin, Sm 4f in the core) | 500 | Eu2Sm10 | 34.356 | 22 | −372.15587 |  | 0.0279 |
| VASP | r2scan+rvv10 (spin, Sm 4f in the core) | 500 | Eu2Sm10 | 34.356 | 37 | −372.31750 |  | 0.0765 |
| VASP | r2scan+rvv10 (spin, Sm 4f in the core) | 500 | Eu1Sm5 | 34.356 | 36 | −186.24033 |  | 0.0490 |
| VASP | r2scan+rvv10 (spin, Sm 4f in the core) | 500 | Eu2Sm10 | 34.356 | 22 | −372.15591 |  | 0.0278 |
| VASP | r2scan+rvv10 (spin, Sm 4f in the core) | 500 | Eu2Sm10 | 34.356 | 18 | −372.26944 |  | 0.0599 |
| VASP | r2scan+rvv10 (spin, Sm 4f in the core) | 500 | Eu2Sm10 | 34.356 | 28 | −372.27423 |  | 0.0721 |
| VASP | r2scan+rvv10 (spin, Sm 4f in the core) | 500 | Eu1Sm5 | 34.356 | 34 | −186.25075 |  | 0.0410 |
| VASP | r2scan+rvv10 (spin, Sm 4f in the core) | 600 | Eu1Sm5 | 34.356 | 50 | −186.26703 | 0.048 | 0.0277 |
| VASP | r2scan+rvv10 (spin, Sm 4f in the core) | 500 | Eu3Sm1 | 39.402 | 12 | −146.05512 |  | 0.1498 |
| VASP | r2scan+rvv10 (spin, Sm 4f in the core) | 600 | Eu3Sm1 | 38.455 | 15 | −146.14752 | −0.025 | 0.0044 |
| VASP | r2scan+rvv10 (spin, Sm 4f in the core) | 500 | Eu3Sm1 | 38.455 | 34 | −145.90218 |  | 0.2011 |
| VASP | r2scan+rvv10 (spin, Sm 4f in the core) | 500 | Eu3Sm1 | 38.455 | 34 | −146.09420 |  | 0.0124 |
| VASP | r2scan+rvv10 (spin, Sm 4f in the core) | 500 | Eu3Sm1 | 38.455 | 34 | −146.09421 |  | 0.0115 |
| VASP | r2scan+rvv10 (spin, Sm 4f in the core) | 500 | Eu3Sm1 | 38.455 | 34 | −145.90218 |  | 0.2018 |
| VASP | r2scan+rvv10 (spin, Sm 4f in the core) | 500 | Eu6Sm2 | 38.455 | 24 | −291.69761 |  | 0.2220 |
| VASP | r2scan+rvv10 (spin, Sm 4f in the core) | 500 | Eu6Sm2 | 38.455 | 24 | −291.94430 |  | 0.1120 |
| VASP | r2scan+rvv10 (spin, Sm 4f in the core) | 500 | Eu6Sm2 | 38.455 | 32 | −291.77984 |  | 0.2209 |
| VASP | r2scan+rvv10 (spin, Sm 4f in the core) | 500 | Eu3Sm1 | 38.455 | 42 | −146.09096 |  | 0.0129 |
| VASP | r2scan+rvv10 (spin, Sm 4f in the core) | 500 | Eu6Sm2 | 38.455 | 32 | −291.52572 |  | 0.1382 |
| VASP | r2scan+rvv10 (spin, Sm 4f in the core) | 600 | Eu3Sm1 | 38.455 | 135 | −146.13509 | 0.153 | 0.0131 |
| VASP | r2scan+rvv10 (spin, Sm 4f in the core) | 500 | Eu2Sm1 | 36.376 | 12 | −107.13414 |  | 0.1930 |
| VASP | r2scan+rvv10 (spin, Sm 4f in the core) | 600 | Eu2Sm1 | 37.135 | 12 | −107.20007 | −0.037 | 0.0012 |
| VASP | r2scan+rvv10 (spin, Sm 4f in the core) | 500 | Eu2Sm1 | 37.135 | 30 | −107.15657 |  | 0.0007 |
| VASP | r2scan+rvv10 (spin, Sm 4f in the core) | 500 | Eu2Sm1 | 37.135 | 30 | −107.15657 |  | 0.0011 |
| VASP | r2scan+rvv10 (spin, Sm 4f in the core) | 500 | Eu2Sm1 | 37.135 | 30 | −107.17422 |  | 0.6910 |
| VASP | r2scan+rvv10 (spin, Sm 4f in the core) | 500 | Eu4Sm2 | 37.135 | 27 | −213.79142 |  | 0.3040 |
| VASP | r2scan+rvv10 (spin, Sm 4f in the core) | 500 | Eu2Sm1 | 37.135 | 30 | −107.16801 |  | 0.0233 |
| VASP | r2scan+rvv10 (spin, Sm 4f in the core) | 500 | Eu4Sm2 | 37.135 | 21 | −214.07508 |  | 0.4329 |
| VASP | r2scan+rvv10 (spin, Sm 4f in the core) | 500 | Eu4Sm2 | 37.135 | 21 | −214.47768 |  | 0.1761 |
| VASP | r2scan+rvv10 (spin, Sm 4f in the core) | 500 | Eu4Sm2 | 37.135 | 21 | −214.07508 |  | 0.4332 |
| VASP | r2scan+rvv10 (spin, Sm 4f in the core) | 500 | Eu4Sm2 | 37.135 | 31 | −214.08137 |  | 0.2151 |
| VASP | r2scan+rvv10 (spin, Sm 4f in the core) | 600 | Eu2Sm1 | 37.755 | 12 | −107.32745 | 0.021 | 0.0053 |
| VASP | r2scan+rvv10 (spin, Sm 4f in the core) | 600 | Eu4Sm2 | 36.965 | 9 | −214.58765 | 0.060 | 0.0063 |
| VASP | r2scan+rvv10 (spin, Sm 4f in the core) | 600 | Eu2Sm1 | 37.755 | 106 | −107.33329 | −0.008 | 0.0183 |
| VASP | r2scan+rvv10 (spin, Sm 4f in the core) | 600 | Eu4Sm2 | 36.965 | 70 | −214.59796 | 0.073 | 0.0135 |
| VASP | r2scan+rvv10 (spin, Sm 4f in the core) | 500 | Eu2Sm1 | 37.755 | 30 | −107.07056 |  | 0.4719 |
| VASP | r2scan+rvv10 (spin, Sm 4f in the core) | 500 | Eu2Sm1 | 37.755 | 30 | −107.07056 |  | 0.4721 |
| VASP | r2scan+rvv10 (spin, Sm 4f in the core) | 500 | Eu2Sm1 | 37.755 | 30 | −107.30459 |  | 0.0208 |
| VASP | r2scan+rvv10 (spin, Sm 4f in the core) | 500 | Eu4Sm2 | 37.755 | 21 | −214.13430 |  | 0.2640 |
| VASP | r2scan+rvv10 (spin, Sm 4f in the core) | 500 | Eu2Sm1 | 37.755 | 30 | −107.08211 |  | 0.4797 |
| VASP | r2scan+rvv10 (spin, Sm 4f in the core) | 500 | Eu4Sm2 | 37.755 | 27 | −213.83906 |  | 0.3107 |
| VASP | r2scan+rvv10 (spin, Sm 4f in the core) | 500 | Sm6Eu2 | 36.098 | 6 | −254.49109 |  | 0.0908 |
| VASP | r2scan+rvv10 (spin, Sm 4f in the core) | 600 | Sm6Eu2 | 35.466 | 9 | −254.48066 | −0.066 | 0.0068 |
| VASP | r2scan+rvv10 (spin, Sm 4f in the core) | 500 | Sm6Eu2 | 35.466 | 20 | −254.42322 |  | 0.0113 |
| VASP | r2scan+rvv10 (spin, Sm 4f in the core) | 500 | Sm6Eu2 | 35.466 | 20 | −254.42321 |  | 0.0108 |
| VASP | r2scan+rvv10 (spin, Sm 4f in the core) | 500 | Sm6Eu2 | 35.466 | 20 | −254.38586 |  | 0.0558 |
| VASP | r2scan+rvv10 (spin, Sm 4f in the core) | 500 | Sm6Eu2 | 35.466 | 20 | −254.38586 |  | 0.0562 |
| VASP | r2scan+rvv10 (spin, Sm 4f in the core) | 500 | Sm12Eu4 | 35.466 | 12 | −509.14311 |  | 0.0898 |
| VASP | r2scan+rvv10 (spin, Sm 4f in the core) | 600 | Sm12Eu4 | 35.500 | 6 | −509.32362 | 0.024 | 0.0137 |
| VASP | r2scan+rvv10 (spin, Sm 4f in the core) | 600 | Sm12Eu4 | 35.500 | 19 | −509.27379 | 0.053 | 0.0283 |
| VASP | r2scan+rvv10 (spin, 4f in the core) | 500 | Sm1N1 | 15.533 | 10 | −42.02783 |  | 0.0000 |
| VASP | r2scan+rvv10 (4f in the core) | 600 | Sm1N1 | 16.138 | 10 | −42.05230 | −0.116 | 0.0000 |
| VASP | r2scan+rvv10 (4f in the core) | 600 | Sm1N1 | 16.138 | 72 | −42.07555 | −0.509 | 0.0000 |
| VASP | r2scan+rvv10 (4f in the core) | 600 | Sm1N1 | 16.138 | 35 | −42.07429 | −0.468 | 0.0000 |
| VASP | r2scan+rvv10 (spin, 4f in the core) | 500 | Sm6N5 | 17.701 | 10 | −239.87633 |  | 0.1548 |
| VASP | r2scan+rvv10 (spin, 4f in the core) | 600 | Sm6N5 | 17.735 | 15 | −239.83498 | 0.018 | 0.0070 |
| VASP | r2scan+rvv10 (4f in the core) | 500 | Sm6N5 | 17.735 | 39 | −239.83752 |  | 0.1743 |
| VASP | r2scan+rvv10 (spin, 4f in the core) | 500 | Sm6N5 | 17.735 | 39 | −239.80806 |  | 0.1988 |
| VASP | r2scan+rvv10 (4f in the core) | 600 | Sm6N5 | 17.761 | 15 | −239.83400 | −0.008 | 0.0157 |
| VASP | r2scan+rvv10 (4f in the core) | 600 | Sm6N5 | 17.761 | 77 | −239.84760 | 0.111 | 0.0736 |
